# A search for the voltage window for F1-1: Ba12Mg7Be2As6Cl24

Its self-consistent runs, the preliminary ones and those for corrections included. Energies and band edges depend on the cutoff and k-points, and different programs and functionals share no zero
| Program | Functional | Cutoff (eV) | Cell | Å³/atom | k-points | Energy (eV) | Pressure (GPa) | Largest force (eV/Å) |
| --- | --- | --- | --- | --- | --- | --- | --- | --- |
| VASP | r2scan+rvv10 (spin) | 500 | Mg24As16 | 23.670 | 3 | −356.75130 |  | 0.0248 |
| VASP | r2scan+rvv10 | 600 | Mg24As16 | 23.324 | 3 | −356.80963 | 0.010 | 0.0025 |
| VASP | r2scan+rvv10 | 600 | Mg24As16 | 23.324 | 4 | −356.83126 | 0.024 | 0.0031 |
| VASP | r2scan+rvv10 (spin) | 500 | Ba4Cl8 | 29.701 | 8 | −191.42531 |  | 0.0569 |
| VASP | r2scan+rvv10 | 600 | Ba4Cl8 | 28.907 | 6 | −191.47069 | 0.034 | 0.0091 |
| VASP | r2scan+rvv10 | 600 | Ba4Cl8 | 28.907 | 18 | −191.47476 | 0.089 | 0.0081 |
| VASP | r2scan+rvv10 (spin) | 500 | Mg1Be2As2 | 15.918 | 12 | −43.49693 |  | 0.1117 |
| VASP | r2scan+rvv10 | 600 | Mg1Be2As2 | 15.760 | 12 | −43.50403 | −0.032 | 0.0061 |
| VASP | r2scan+rvv10 | 600 | Mg1Be2As2 | 15.760 | 38 | −43.55583 | −0.034 | 0.0327 |
| VASP | r2scan+rvv10 (spin) | 500 | Ba2Mg26 | 26.075 | 3 | −159.50221 |  | 0.1480 |
| VASP | r2scan+rvv10 | 600 | Ba2Mg26 | 25.643 | 3 | −160.47214 | −0.006 | 0.0129 |
| VASP | r2scan+rvv10 | 600 | Ba2Mg26 | 25.643 | 8 | −160.75214 | 0.075 | 0.0541 |
| VASP | r2scan+rvv10 (spin) | 500 | Mg2Be26 | 9.191 | 4 | −120.65000 |  | 0.1047 |
| VASP | r2scan+rvv10 | 600 | Mg2Be26 | 9.182 | 4 | −120.66402 | 0.081 | 0.0067 |
| VASP | r2scan+rvv10 | 600 | Mg2Be26 | 9.182 | 16 | −120.81674 | 0.015 | 0.1064 |
| VASP | r2scan+rvv10 (spin) | 500 | Mg1Cl2 | 23.414 | 10 | −22.14087 |  | 0.0087 |
| VASP | r2scan+rvv10 | 600 | Mg1Cl2 | 22.031 | 8 | −22.15665 | −0.005 | 0.0004 |
| VASP | r2scan+rvv10 | 600 | Mg1Cl2 | 22.031 | 40 | −22.15685 | 0.071 | 0.0010 |
| VASP | r2scan+rvv10 (spin) | 500 | Be8As16 | 19.046 | 6 | −269.17155 |  | 0.0756 |
| VASP | r2scan+rvv10 | 600 | Be8As16 | 18.763 | 6 | −269.21023 | −0.010 | 0.0091 |
| VASP | r2scan+rvv10 | 600 | Be8As16 | 18.763 | 17 | −269.23200 | −0.027 | 0.0287 |
